# A swap for S5: MgAlAt5

Its self-consistent runs, the preliminary ones and those for corrections included. Energies and band edges depend on the cutoff and k-points, and different programs and functionals share no zero. A gap that is reported also takes in k-points off these meshes
| Program | Functional | Cutoff (eV) | Cell | Å³/atom | k-points | Energy (eV) | Band edges on its mesh (eV) | Pressure (GPa) | Largest force (eV/Å) |
| --- | --- | --- | --- | --- | --- | --- | --- | --- | --- |
| Our DFT code | r2scan+rvv10 | 500 | Mg4Al4At20 | 41.187 | 6 | −365139.05529 | 6.1851 8.0255 | −0.000 | 0.0471 |
| Our DFT code | r2scan+rvv10 | 500 | Mg4Al4At20 | 40.964 | 6 | −365139.06693 | 6.2523 8.0730 | 0.000 | 0.0008 |
| Our DFT code | r2scan+rvv10 | 500 | Mg4Al4At20 | 40.964 | 20 | −365139.07919 | 6.2521 8.0727 | −0.003 | 0.0029 |
| Our DFT code | r2scan+rvv10 | 500 | Al12Mg12At60 | 40.964 | 2 | −1095415.84491 | 6.7012 7.3674 | −0.056 | 0.0228 |
| Our DFT code | r2scan+rvv10 (spin) | 500 | Al12Mg12At60 | 40.964 | 2 | −1095415.84491 | 6.7012 7.3674 | −0.056 | 0.0228 |
| Our DFT code | r2scan+rvv10 | 500 | Mg12Al12At60 | 40.964 | 2 | −1095415.78353 | 6.7243 7.3105 | −0.051 | 0.0040 |
| Our DFT code | r2scan+rvv10 (spin) | 500 | Mg12Al12At60 | 40.964 | 2 | −1095415.78353 | 6.7243 7.3105 | −0.051 | 0.0039 |
| Our DFT code | r2scan+rvv10 | 500 | Mg12Al12At60 | 40.964 | 2 | −1095415.80235 | 6.7161 7.3287 | −0.051 | 0.0166 |
| Our DFT code | r2scan+rvv10 (spin) | 500 | Mg12Al12At60 | 40.964 | 2 | −1095415.80235 | 6.7161 7.3287 | −0.051 | 0.0166 |
| Our DFT code | r2scan+rvv10 | 500 | Mg12Al12At60 | 40.964 | 2 | −1095415.82799 | 6.6973 7.3492 | −0.054 | 0.0072 |
| Our DFT code | r2scan+rvv10 (spin) | 500 | Mg12Al12At60 | 40.964 | 2 | −1095415.82799 | 6.6973 7.3491 | −0.054 | 0.0072 |
| Our DFT code | r2scan+rvv10 | 500 | Mg12Al12At60 | 40.964 | 2 | −1095415.81414 | 6.7017 7.3325 | −0.053 | 0.0145 |
| Our DFT code | r2scan+rvv10 (spin) | 500 | Mg12Al12At60 | 40.964 | 2 | −1095415.81414 | 6.7017 7.3325 | −0.053 | 0.0145 |
| Our DFT code | r2scan+rvv10 | 500 | Mg12Al12At60 | 40.964 | 2 | −1095415.82377 | 6.6972 7.3417 | −0.051 | 0.0133 |
| Our DFT code | r2scan+rvv10 (spin) | 500 | Mg12Al12At60 | 40.964 | 2 | −1095415.82377 | 6.6972 7.3416 | −0.051 | 0.0133 |
| Our DFT code | r2scan+rvv10 | 500 | Mg4Al4At20 | 40.964 | 10 | −365139.07894 | 6.2521 8.0728 | −0.003 | 0.0027 |
| Our DFT code | r2scan+rvv10 | 500 | Mg4Al4At20 | 40.964 | 6 | −365139.06693 | 6.2523 8.0730 |  |  |
| Our DFT code | r2scan+rvv10 | 500 | Mg4Al4At20 | 40.964 | 4 | −365139.05092 | 6.2512 8.0730 | 0.007 | 0.0042 |
| Our DFT code | r2scan+rvv10 | 500 | Al12Mg12At60 | 40.964 | 4 | −1095415.92862 | 6.7009 7.3663 | −0.066 | 0.0223 |
| Our DFT code | r2scan+rvv10 | 500 | Mg12Al12At60 | 40.964 | 4 | −1095415.91236 | 6.6968 7.3485 | −0.063 | 0.0092 |
| Our DFT code | r2scan+rvv10 | 500 | Mg12Al12At60 | 40.964 | 4 | −1095415.90817 | 6.6964 7.3410 | −0.060 | 0.0121 |
| Our DFT code | r2scan+rvv10 | 500 | Mg12Al12At60 | 40.964 | 4 | −1095415.89868 | 6.7013 7.3318 | −0.063 | 0.0137 |
| Our DFT code | r2scan+rvv10 | 500 | Mg12Al12At60 | 40.964 | 4 | −1095415.88720 | 6.7154 7.3281 | −0.061 | 0.0179 |
| Our DFT code | r2scan+rvv10 | 500 | Mg12Al12At60 | 40.964 | 4 | −1095415.86899 | 6.7233 7.3103 | −0.061 | 0.0079 |
| Our DFT code | r2scan+rvv10 | 500 | Mg12Al12At60 | 40.964 | 2 | −1095417.15209 | 6.2508 8.0731 | 0.011 | 0.0134 |
